# Thermodynamic integration for Na2O: CsNa5O3

Its self-consistent runs, the preliminary ones and those for corrections included. Energies and band edges depend on the cutoff and k-points, and different programs and functionals share no zero
| Program | Functional | Cutoff (eV) | Cell | Å³/atom | k-points | Energy (eV) | Pressure (GPa) | Largest force (eV/Å) |
| --- | --- | --- | --- | --- | --- | --- | --- | --- |
| VASP | r2scan+rvv10 | 600 | Na2O1 | 13.557 | 16 | −16.54553 | 0.285 | 0.0000 |
| VASP | r2scan+rvv10 | 600 | Na16O8 | 14.368 | 8 | −129.12306 | 1.417 | 1.9454 |
| VASP | r2scan+rvv10 | 600 | Na24O12 | 17.311 | 6 | −186.01225 | −1.860 | 4.2104 |
| VASP | r2scan+rvv10 | 600 | Na24O12 | 16.256 | 5 | −186.51641 | −0.527 | 4.2801 |
| VASP | r2scan+rvv10 | 600 | Na24O12 | 13.893 | 6 | −196.51901 | 0.506 | 1.3717 |
| VASP | r2scan+rvv10 | 600 | Na16O8 | 16.431 | 8 | −124.39329 | −0.376 | 2.3992 |
| VASP | r2scan+rvv10 | 600 | Na24O12 | 19.589 | 6 | −178.86461 | −2.108 | 2.1060 |
| VASP | r2scan+rvv10 | 600 | Na24O12 | 14.270 | 5 | −194.80259 | −0.071 | 2.6778 |
| VASP | r2scan+rvv10 | 600 | Na24O12 | 15.284 | 6 | −193.44443 | −1.984 | 1.8322 |
| VASP | r2scan+rvv10 | 600 | Na16O8 | 13.210 | 8 | −131.35560 | 2.782 | 1.2228 |
| VASP | r2scan+rvv10 | 600 | Na24O12 | 14.541 | 6 | −195.43015 | −1.036 | 1.6612 |
| VASP | r2scan+rvv10 | 600 | Na24O12 | 15.264 | 5 | −190.39276 | −0.330 | 2.4744 |
| VASP | r2scan+rvv10 | 600 | Na24O12 | 19.598 | 6 | −178.88530 | −1.075 | 3.5091 |
| VASP | r2scan+rvv10 | 600 | Na16O8 | 14.293 | 8 | −129.05750 | 1.388 | 2.0805 |
| VASP | r2scan+rvv10 | 600 | Na24O12 | 17.247 | 6 | −186.64855 | −2.643 | 1.9149 |
| VASP | r2scan+rvv10 | 600 | Na24O12 | 19.239 | 5 | −179.80201 | −2.078 | 4.0557 |
